# Thermoelectric transport: Mn2Zn3Cu2Ni2Cl18, polymorph S1409

The nominal charges in Mn2Zn3Cu2Ni2Cl18 are Mn +2, Zn +2, Cu +2, Ni +2 and Cl -1.

Seebeck coefficient from the bands alone at 300 K, by net doping, for S1409 with a gap of 1.17 eV, in μV/K (VASP, r²SCAN+U without spin–orbit coupling; BoltzTraP2; ± is the largest change with a tenth of the k-points left out)
| State | Carriers | 10¹⁸ per cm³ | 10¹⁹ | 10²⁰ | 10¹⁹, with the rate following the density of states |
| --- | --- | --- | --- | --- | --- |
| S1409 | holes (too heavy for band transport) | +619 | +420 ± 1 | +221 | +407 |
| S1409 | electrons (too heavy for band transport) | −588 | −389 ± 1 | −183 | −388 |

Spins
U − J is 1.7 eV on Mn d, as fixed by matching half of HSE06's gap in this compound; 2.3 eV on Ni d, as fixed by matching HSE06's moment in this compound; 3.3 eV on Cu d, as fixed by matching HSE06's moment in this compound. The moments were started parallel, which needn't be the lowest order, and the cell ended with 32.0 μB. That state is kept at every temperature. That parts the two spins' edges by 650 meV for holes and over 1.2 eV for electrons. Once heat disorders the moments both spins would count alike, which can double a band's effective density of states and add up to (k/e) ln 2 to the size of its Seebeck coefficient.

No power factor or zT
Neither is given for holes and electrons, since their scattering wasn't calculated.
